# Phonons of MgO in DFT: Mg5Sb4S2O9

Calculated with VASP (r²SCAN+rVV10) and phonopy.

## The displacements

| Run | Atom | Displacement (Å) | Energy above the undisplaced cell (meV) | Restoring force over displacement (eV/Å²) | Electronic steps |
| --- | --- | --- | --- | --- | --- |
| 1 | O 1 | 0.0000 0.0141 0.0141 | 2.54 | 12.865 | 9 |
| 2 | Mg 28 | 0.0000 0.0141 0.0141 | 2.44 | 12.419 | 9 |
| 3 | O 1 | 0.0000 −0.0141 −0.0141 | 2.54 | 12.865 | 9 |
| 4 | Mg 28 | 0.0000 −0.0141 −0.0141 | 2.44 | 12.419 | 9 |

## The run that the report quotes

```
DAV:   3    -0.429139675413E+03    0.13664E-01   -0.59749E-02  3960   0.709E-01    0.602E-01
DAV:   4    -0.429147035145E+03   -0.73597E-02   -0.74389E-02  3992   0.159E+00    0.685E-01
DAV:   5    -0.429137107024E+03    0.99281E-02   -0.44062E-02  3984   0.105E+00    0.599E-02
DAV:   6    -0.429137059396E+03    0.47628E-04   -0.91319E-04  3400   0.155E-01    0.265E-02
DAV:   7    -0.429137041621E+03    0.17775E-04   -0.28305E-05  3920   0.324E-02    0.109E-02
DAV:   8    -0.429137039570E+03    0.20515E-05   -0.26106E-06  2384   0.964E-03    0.556E-03
DAV:   9    -0.429137038589E+03    0.98041E-06   -0.15140E-06  2016   0.548E-03
   1 F= -.42913704E+03 E0= -.42913704E+03  d E =-.222480E-23
```

```
  FREE ENERGIE OF THE ION-ELECTRON SYSTEM (eV)
  ---------------------------------------------------
  free  energy   TOTEN  =      -429.13703859 eV

  energy  without entropy=     -429.13703859  energy(sigma->0) =     -429.13703859
 POSITION                                       TOTAL-FORCE (eV/Angst)
 -----------------------------------------------------------------------------------
      2.09348      2.10762      2.10762         0.000000     -0.181944     -0.181944
      2.09348      4.18696      4.18696         0.000000      0.030779      0.030779
      2.09348      6.28043      6.28043         0.000000      0.029987      0.029987
      4.18696      2.09348      4.18696         0.017996     -0.005492      0.012434
      4.18696      4.18696      6.28043         0.000043      0.002688      0.002733
      4.18696      6.28043      8.37391        -0.017875      0.012428     -0.005344
      6.28043      2.09348      6.28043         0.017875     -0.005344      0.012428
      6.28043      4.18696      8.37391        -0.017996      0.012434     -0.005492
      6.28043      6.28043     10.46739        -0.000043      0.002733      0.002688
      4.18696      4.18696      2.09348         0.017996      0.012434     -0.005492
      4.18696      6.28043      4.18696         0.000043      0.002733      0.002688
      4.18696      8.37391      6.28043        -0.017875     -0.005344      0.012428
      6.28043      4.18696      4.18696         0.002374      0.000364      0.000364
      6.28043      6.28043      6.28043        -0.002338      0.000346      0.000346
      6.28043      8.37391      8.37391        -0.000025     -0.000860     -0.000860
      8.37391      4.18696      6.28043         0.000000     -0.005619     -0.005392
      8.37391      6.28043      8.37391         0.000000      0.004769     -0.000883
      8.37391      8.37391     10.46739         0.000000     -0.000832      0.004754
      6.28043      6.28043      2.09348         0.017875      0.012428     -0.005344
      6.28043      8.37391      4.18696        -0.017996     -0.005492      0.012434
      6.28043     10.46739      6.28043        -0.000043      0.002688      0.002733
      8.37391      6.28043      4.18696         0.000000     -0.005392     -0.005619
      8.37391      8.37391      6.28043         0.000000     -0.000883      0.004769
      8.37391     10.46739      8.37391         0.000000      0.004754     -0.000832
     10.46739      6.28043      6.28043         0.002338      0.000346      0.000346
     10.46739      8.37391      8.37391         0.000025     -0.000860     -0.000860
     10.46739     10.46739     10.46739        -0.002374      0.000364      0.000364
      4.18696      4.18696      4.18696        -0.009375     -0.005359     -0.005359
      4.18696      6.28043      6.28043         0.009189     -0.005374     -0.005374
      4.18696      2.09348      2.09348        -0.000100      0.020030      0.020030
      6.28043      4.18696      6.28043        -0.000059      0.003919      0.003906
      6.28043      6.28043      8.37391         0.005243     -0.003811     -0.000006
      6.28043      2.09348      4.18696        -0.005208     -0.000049     -0.003821
      2.09348      4.18696      2.09348         0.000000      0.024459      0.019983
      2.09348      6.28043      4.18696         0.000000     -0.009109     -0.008981
      2.09348      2.09348      0.00000         0.000000      0.020054      0.020617
      6.28043      6.28043      4.18696        -0.000059      0.003906      0.003919
      6.28043      8.37391      6.28043         0.005243     -0.000006     -0.003811
      6.28043      4.18696      2.09348        -0.005208     -0.003821     -0.000049
      8.37391      6.28043      6.28043         0.000000      0.001459      0.001459
      8.37391      8.37391      8.37391         0.000000     -0.002925     -0.002925
      8.37391      4.18696      4.18696         0.000000      0.001360      0.001360
      4.18696      6.28043      2.09348        -0.005243     -0.003811     -0.000006
      4.18696      8.37391      4.18696         0.005208     -0.000049     -0.003821
      4.18696      4.18696      0.00000         0.000059      0.003919      0.003906
      2.09348      2.09348      4.18696         0.000000      0.019983      0.024459
      2.09348      4.18696      6.28043         0.000000     -0.008981     -0.009109
      2.09348      0.00000      2.09348         0.000000      0.020617      0.020054
      4.18696      2.09348      6.28043        -0.005243     -0.000006     -0.003811
      4.18696      4.18696      8.37391         0.005208     -0.003821     -0.000049
      4.18696      0.00000      4.18696         0.000059      0.003906      0.003919
      0.00000      2.09348      2.09348         0.000100      0.020030      0.020030
      0.00000      4.18696      4.18696         0.009375     -0.005359     -0.005359
      0.00000      0.00000      0.00000        -0.009189     -0.005374     -0.005374
 -----------------------------------------------------------------------------------
    total drift:                                0.000000      0.002654      0.002653
```

## Frequencies at the wave vectors that the supercell holds, in THz

(−0.333, −0.333, −0.333): 7.18 7.18 11.89 11.89 12.88 20.03

(0.000, −0.333, −0.333): 8.00 8.00 12.18 13.60 13.60 17.90

(0.333, −0.333, −0.333): 9.10 11.76 12.48 13.01 15.66 15.97

Further known sources of error: the phonons' missing dipole–dipole term.
